# The study of self-trapping for S8: PoPtO3

Its other runs
| Program | Run | Functional | Cutoff or basis | Atoms | k-mesh | Energy (eV) | Levels round the gap (eV) |
| --- | --- | --- | --- | --- | --- | --- | --- |
| VASP | supercell | pbesol | 300 eV | 80 | one point | −479.35971 | 6.735 6.861 7.943 8.280 |
| VASP | supercell | r2scan+rvv10 | 420 eV | 80 | one point | −2110.32133 | 6.251 6.373 7.876 8.254 |
| VASP | supercell distorted for a carrier | pbesol | 300 eV | 80 | one point | −479.14228 | 6.826 7.032 7.960 8.281 |
| VASP | supercell distorted for a carrier | pbesol | 300 eV | 80 | one point | −479.18536 | 6.817 6.999 7.967 8.280 |
| VASP | supercell distorted for a carrier | pbesol | 300 eV | 80 | one point | −479.22642 | 6.787 6.923 7.981 8.268 |
| VASP | supercell distorted for a carrier | pbesol | 300 eV | 80 | one point | −479.15067 | 6.875 7.009 7.967 8.280 |
| VASP | supercell distorted for a carrier | pbesol | 300 eV | 80 | one point | −479.07340 | 6.883 7.076 7.963 8.281 |
| VASP | supercell distorted for a carrier | pbesol | 300 eV | 80 | one point | −479.25025 | 6.774 6.914 7.967 8.274 |
| VASP | supercell distorted for a carrier | pbesol | 300 eV | 80 | one point | −479.24873 | 6.795 6.960 7.969 8.281 |
| VASP | supercell distorted for a carrier | pbesol | 300 eV | 80 | one point | −479.27772 | 6.770 6.924 7.982 8.279 |
| VASP | supercell distorted for a carrier | r2scan+rvv10 | 420 eV | 80 | one point | −2110.00772 | 6.408 6.640 7.892 8.246 |
| VASP | supercell | pbesol | 300 eV | 80 | one point | −479.35895 | 6.737 6.865 7.943 8.279 |
| VASP | supercell distorted for a carrier | pbesol | 300 eV | 80 | one point | −479.16247 | 6.858 7.010 7.961 8.283 |
| VASP | supercell distorted for a carrier | pbesol | 300 eV | 80 | one point | −479.21097 | 6.857 6.940 7.965 8.284 |
| VASP | supercell distorted for a carrier | pbesol | 300 eV | 80 | one point | −479.27547 | 6.802 6.926 7.970 8.281 |
| VASP | supercell distorted for a carrier | r2scan+rvv10 | 420 eV | 80 | one point | −2110.10555 | 6.385 6.553 7.891 8.247 |
